# Powder patterns and thermal motion: TiMn2Se4O2, polymorph S9

DFT here is VASP in r²SCAN+rVV10.

The nominal charges in TiMn2Se4O2 are Ti +4, Mn +4, Se -2 and O -2.

Conventional cell of polymorph S9 at 300 K, from DFT's static cell and the learned potential's expansion by zero-point and thermal motion together
| Space group | a (Å) | b | c | α (°) | β | γ |
| --- | --- | --- | --- | --- | --- | --- |
| P-1 | 5.308 | 10.339 | 13.223 | 107.1 | 93.7 | 94.5 |

Its highest X-ray peaks from 2θ = 3.1° to 70°, simulated for a wavelength of 1.5406 Å and lines 0.12° wide, each given by the reflection that adds the most at its top, and how far the learned potential's own cell would shift that
| h k l | d (Å) | 2θ (°) | Peak's height (highest = 100) | Shift in 2θ (°) |
| --- | --- | --- | --- | --- |
| 0 2 −4 | 3.109 | 28.69 | 69 | −0.06 |
| −1 1 3 | 3.077 | 28.99 | 45 | −0.11 |
| 0 3 1 | 2.960 | 30.17 | 100 | 0.02 |
| 1 3 −1 | 2.774 | 32.24 | 48 | −0.13 |
| 1 2 −4 | 2.709 | 33.04 | 38 | −0.26 |
| 2 −1 1 | 2.552 | 35.14 | 48 | −0.03 |

Mean square displacements in S9 at 300 K, in the learned potential (Å²)
| O | Ti | Mn | Se |
| --- | --- | --- | --- |
| 0.0094 | 0.0079 | 0.0153 | 0.0121 |

Limits and warnings
Texture, absorption, anomalous scattering and diffuse scattering are left out.
The neutron pattern is the nuclei's alone, with no magnetic lines.
For Mn in S9 45% of the rms force isn't harmonic at 600 K, so that element's motion is rough from there.
No separate long-range electric term is added to the phonons, so the splitting of longitudinal from transverse optical modes is missing at Γ and rough near it.
Fluorescence from Mn would raise the background at this wavelength (copper Kα₁).


DFT did not finish relaxing S9, so its peaks' angles, and their shifts in the learned potential's cell, are for a cell that isn't
  at DFT's minimum.